# Inelastic neutron scattering: SrCuHg3Au2I12, polymorph S708

The nominal charges in SrCuHg3Au2I12 are Sr +2, Cu +2, Hg +2, Au +1 and I -1.

Inelastic neutron scattering of polymorph S708: peaks of a powder's coherent one-phonon spectrum at 20 K, from the learned potential's phonons, averaged over Q from 2 to 10 1/Å
A peak is a bin, 0.35 meV wide, that stands over three combined standard errors above the dip between it and any higher one. The search starts after the first bin that lies wholly above 0.1 THz, and at most the ten highest are listed.
| Energy (meV) | THz | S (fm² per meV and atom) | Standard error of S over ten batches of directions |
| --- | --- | --- | --- |
| 1.6 | 0.38 | 1.8115 | ±0.0424 |
| 7.4 | 1.80 | 0.2347 | ±0.0026 |
| 8.1 | 1.96 | 0.1468 | ±0.0031 |
| 9.5 | 2.30 | 0.1029 | ±0.0020 |
| 10.5 | 2.55 | 0.0725 | ±0.0014 |
| 12.6 | 3.05 | 0.0707 | ±0.0013 |
| 13.3 | 3.22 | 0.0557 | ±0.0008 |
| 16.8 | 4.05 | 0.0686 | ±0.0012 |
| 24.7 | 5.97 | 0.0760 | ±0.0013 |
| 25.7 | 6.22 | 0.0745 | ±0.0023 |

Limits and warnings
The bars cover the sampling alone. Incoherent scattering, absorption, scattering by several phonons and the modes' widths are left out, as is which Q and E an instrument can reach.
With the force constants interpolated between the supercell's own wave vectors, S708 has imaginary modes down to 0.01i THz, which are left out of any sum that meets them. They may be artefacts of that interpolation.
In S708 56% of the rms force at 300 K isn't harmonic, so its values at that temperature and above are rough.
For Cu in S708 44% of the rms force isn't harmonic at 100 K, so that element's motion is rough from there.
No separate long-range electric term is added to the phonons, so the splitting of longitudinal from transverse optical modes is missing at Γ and rough near it.
Neutrons are strongly absorbed by natural Hg, and that absorption is left out.

Wall time and hardware
The phonons, the pair distributions and the neutron spectra together, in the learned potential, for S708 (38 atoms in the cell): 18 s on one H100 and 20 CPU cores, both shared with up to five other calculations.
